# Powder patterns and thermal motion: In3Ag3N4O16, polymorph S5

DFT here is VASP in r²SCAN+rVV10.

The nominal charges in In3Ag3N4O16 are In +3, Ag +1, N +5 and O -2.

Conventional cell of polymorph S5 at 300 K, from DFT's static cell and the learned potential's expansion by zero-point and thermal motion together
| Space group | a (Å) | b | c | α (°) | β | γ |
| --- | --- | --- | --- | --- | --- | --- |
| P1 | 6.072 | 10.403 | 11.915 | 64.6 | 79.6 | 88.4 |

Its highest X-ray peaks from 2θ = 3.1° to 70°, simulated for a wavelength of 1.5406 Å and lines 0.12° wide, each given by the reflection that adds the most at its top
| h k l | d (Å) | 2θ (°) | Peak's height (highest = 100) |
| --- | --- | --- | --- |
| 0 0 1 | 10.572 | 8.36 | 100 |
| 1 0 −2 | 3.634 | 24.47 | 17 |
| 0 3 1 | 3.428 | 25.97 | 18 |
| 1 3 1 | 2.970 | 30.06 | 40 |
| −1 3 2 | 2.890 | 30.92 | 35 |
| 1 −2 2 | 2.791 | 32.04 | 16 |

Mean square displacements in S5 at 300 K, in the learned potential (Å²)
| N | O | Ag | In |
| --- | --- | --- | --- |
| 0.0259 | 0.0358 | 0.0413 | 0.0129 |

Limits and warnings
Texture, absorption, anomalous scattering and diffuse scattering are left out.
The peaks' angles have no error bar, since the learned potential's relaxed structure is too far from DFT's for their lines to be compared.
Neutrons are strongly absorbed by natural In, and that absorption is left out.
For these phonons DFT's structure of S5 was relaxed afresh in the learned potential, which changed it by 1.0% in volume and up to 0.39 Å in an atom's place. Only the thermal motion and expansion come from the result, which can differ from the search's structure too.
With the force constants interpolated between the supercell's own wave vectors, S5 has imaginary modes down to 0.73i THz, which are left out of any sum that meets them. At q = (1/2, 1/2, 1/2) in the conventional cell's reciprocal axes, interpolation gives 0.73i THz, and a supercell that holds that wave vector gives 0.69i THz. So the structure may distort when cold, and values that hang on the lowest modes are unsure.
In S5 47% of the rms force at 300 K isn't harmonic, so its values at that temperature and above are rough.
For Ag in S5 44% of the rms force isn't harmonic at 100 K, so that element's motion is rough from there.
No separate long-range electric term is added to the phonons, so the splitting of longitudinal from transverse optical modes is missing at Γ and rough near it.


The expansion behind the warm cell proved to hang on the size of the strains used to find it, so that cell and its lines' angles
  are rough.